# Phonons of Au in DFT: Au5I4Cl

Calculated with VASP (r²SCAN+rVV10) and phonopy.

## The displacements

| Run | Atom | Displacement (Å) | Energy above the undisplaced cell (meV) | Restoring force over displacement (eV/Å²) | Electronic steps |
| --- | --- | --- | --- | --- | --- |
| 1 | Au 1 | −0.0047 −0.0189 −0.0047 | 1.23 | 6.080 | 9 |
| 2 | Au 1 | 0.0047 0.0189 0.0047 | 1.23 | 6.103 | 9 |

## The run that the report quotes

```
DAV:   3    -0.133454559903E+04   -0.18280E-01   -0.39256E-01 22796   0.296E+00    0.123E+00
DAV:   4    -0.133452301640E+04    0.22583E-01   -0.93340E-02 22792   0.198E+00    0.185E-01
DAV:   5    -0.133452383312E+04   -0.81672E-03   -0.37565E-03 22934   0.471E-01    0.103E-01
DAV:   6    -0.133452396319E+04   -0.13007E-03   -0.23660E-04 24232   0.104E-01    0.297E-02
DAV:   7    -0.133452399073E+04   -0.27540E-04   -0.19019E-05 19968   0.285E-02    0.104E-02
DAV:   8    -0.133452399487E+04   -0.41370E-05   -0.12908E-06  8888   0.113E-02    0.751E-03
DAV:   9    -0.133452399512E+04   -0.25706E-06   -0.10597E-06  8120   0.749E-03
   1 F= -.13345240E+04 E0= -.13345023E+04  d E =-.434809E-01
```

```
  FREE ENERGIE OF THE ION-ELECTRON SYSTEM (eV)
  ---------------------------------------------------
  free  energy   TOTEN  =     -1334.52399512 eV

  energy  without entropy=    -1334.48051421  energy(sigma->0) =    -1334.50225467
 POSITION                                       TOTAL-FORCE (eV/Angst)
 -----------------------------------------------------------------------------------
     -6.14942      0.01886      0.00471        -0.027092     -0.115928     -0.027092
     -6.15414      2.05138      2.05138        -0.001949      0.023516      0.027302
     -2.05138    -10.25690      2.05138         0.000036     -0.000800     -0.001634
     -2.05138     -8.20552      4.10276        -0.000064      0.001438     -0.000064
     -2.05138      0.00000      0.00000         0.000388     -0.000865     -0.000008
     -4.10276      0.00000      2.05138         0.009497     -0.007897      0.009497
     -6.15414     -6.15414      2.05138        -0.000031     -0.001205      0.000853
     -6.15414     -4.10276      4.10276        -0.000959      0.011930     -0.017645
     -6.15414      4.10276      0.00000         0.000216      0.005241      0.000216
     -2.05138     -8.20552     -0.00000         0.024798      0.021928     -0.001488
     -4.10276     -8.20552      2.05138        -0.000702      0.000504     -0.000702
     -4.10276     -6.15414      4.10276        -0.000455     -0.006734     -0.000649
     -4.10276      2.05138      0.00000         0.027302      0.023516     -0.001949
     -6.15414     -4.10276     -0.00000         0.000086      0.005245      0.000086
     -6.15414     -2.05138      2.05138        -0.000681      0.011644     -0.016443
     -4.10276     -6.15414     -0.00000         0.000853     -0.001205     -0.000031
     -4.10276     -4.10276      2.05138        -0.000163      0.000977     -0.000163
     -4.10276     -2.05138      4.10276         0.000507     -0.000864     -0.001996
     -2.05138     -6.15414      2.05138        -0.000649     -0.006734     -0.000455
     -2.05138     -4.10276      4.10276        -0.000848      0.000618     -0.000848
     -4.10276    -10.25690      4.10276        -0.001634     -0.000800      0.000036
     -6.15414      0.00000      4.10276        -0.000008     -0.000865      0.000388
     -2.05138    -12.30827      4.10276         0.009123     -0.007299      0.009123
     -2.05138     -4.10276     -0.00000        -0.017645      0.011930     -0.000959
     -6.15414     -8.20552      4.10276        -0.001488      0.021928      0.024798
     -4.10276     -2.05138     -0.00000        -0.016443      0.011644     -0.000681
     -2.05138     -2.05138      2.05138        -0.001996     -0.000864      0.000507
 -----------------------------------------------------------------------------------
    total drift:                                0.000387      0.000217      0.000387
```

## Frequencies at the wave vectors that the supercell holds, in THz

(0.333, 0.333, 0.333): 1.43 1.43 3.74

(−0.444, −0.111, −0.111): 1.51 1.83 4.00

(0.111, −0.222, −0.222): 1.73 1.73 3.52

(0.000, 0.333, −0.333): 2.00 3.40 3.49

(0.222, −0.444, −0.444): 2.21 2.90 3.95

Further known sources of error: the electrons' incomplete convergence; the form of the fit or interpolation.
